# Thermal conductivity of the lattice: RbVPo3, polymorph S1

The DFT runs are in VASP (r²SCAN+rVV10).

The nominal charges in RbVPo3 are Rb +1, V +5 and Po -2.

Thermal conductivity of the lattice of polymorph S1, from three-phonon and isotope scattering in PET-MAD (phono3py, relaxation times, with the terms between branches)
| T (K) | Mean over directions (W/(m K)) | Share from coherence between branches |
| --- | --- | --- |
| 100 | 0.396 | 15% |
| 200 | 0.250 | 30% |
| 300 | 0.201 | 42% |
| 600 | 0.151 | 61% |
| 900 | 0.134 | 71% |

At 300 K, in W/(m K)
| Mean | Error bar | Along a | Along b | Along c | Mean with 30 nm grains |
| --- | --- | --- | --- | --- | --- |
| 0.20 | ±0.03 | 0.264 | 0.118 | 0.207 | 0.186 |

Sources of the error bar of S1, added in quadrature
| Source | Arithmetic | Change (W/(m K)) |
| --- | --- | --- |
| Mesh, carried on to an endless one | (0.201 − 0.196)/(∛(900/392) − 1) | 0.016 |
| Range of the constants | 0.202 − 0.196 | 0.006 |
| The potential against DFT, in the particle part | 0.117 × (0.81²/0.96^3.5 − 1) | −0.028 |
| The potential against DFT, in the coherence | 0.084 × (1/√0.96 − 1) | 0.002 |

Diffusivity κ/C and effusivity √(κC) of S1, from the mean conductivity and the harmonic heat capacity
| T (K) | κ (W/(m K)) | C (MJ/(m³ K)) | Diffusivity (mm²/s) | Effusivity (W √s/(m² K)) |
| --- | --- | --- | --- | --- |
| 100 | 0.396 | 0.884 | 0.448 | 590 |
| 300 | 0.201 | 1.04 | 0.193 | 460 |
| 600 | 0.151 | 1.06 | 0.142 | 400 |

The modes of S1 at 300 K, with medians weighted by the heat carried as particles
| Median frequency (THz) | Speed (km/s) | Lifetime (ps) | Mean free path (nm) |
| --- | --- | --- | --- |
| 0.7 | 0.89 | 2.4 | 1.9 |

Anharmonicity of S1
| T (K) | Width ÷ frequency, capped at 100%, mean by heat capacity | Heat capacity in overdamped modes | Anharmonic share of the rms force |
| --- | --- | --- | --- |
| 100 | 3.2% | 0.0% | 16% |
| 300 | 8.6% | 0.0% | 25% |
| 600 | 16.9% | 0.5% | 36% |

The potential's forces over r²SCAN+rVV10's, in a shaken cell of S1
| Part | Ratio | Rms miss |
| --- | --- | --- |
| Harmonic | 0.96 | 12% |
| Anharmonic | 0.81 | 30% |

Limits and warnings
The bar is the mean's alone, and covers the mesh and the range of the third-order constants, and the potential's difference from DFT. It doesn't cover the harmonic supercell's size, four-phonon scattering, the shift of frequencies with temperature or defects, which may matter more.
In S1 the modes' widths at 300 K average 9% of their frequencies, counting none as over 100%, and modes wider than their frequency hold 0.0% of the heat capacity. The theory takes the widths to be small, so the value is far rougher than its bar.
As relaxed in the potential, S1 has only the symmetry P1 within the tolerance used, so tensors' entries that DFT's P-1 forbids, and small differences between its equal sites, shouldn't be trusted. This potential isn't exactly invariant under rotation, so that need not be a real distortion.
For Rb in S1 49% of the rms force isn't harmonic at 600 K, so that element's motion is rough from there.
No separate long-range electric term is added to the phonons, so the splitting of longitudinal from transverse optical modes is missing at Γ and rough near it.
The values are for a perfect crystal, and assume that the phase survives at each temperature.

Potential
The potential here is PET-MAD (pet-mad-s v1.6.0), an open one that learned r²SCAN and covers these elements. It has no spin–orbit coupling, and no bar covers that. Po is given a mass of 208.98, and the heat and damage of radioactive decay are left out.

Wall time and hardware
The test of anharmonicity, the third-order constants and phono3py's three runs, in PET-MAD, for S1 (10 atoms in the cell): 518 s on 60 CPU cores, of which the potential used 32.
Three self-consistent points with forces in r²SCAN+rVV10 (VASP, without symmetry), for S1 (20 atoms in the cell): 82 min on 16 CPU cores.


